# A comparison of methods: Ge2Bi3Sb3F32 (part 2 of 2)

The nominal charges in Ge2Bi3Sb3F32 are Ge +4, Bi +3, Sb +5 and F -1.

VASP's OUTCAR for polymorph S8, relaxed in r2SCAN+rVV10
  FREE ENERGIE OF THE ION-ELECTRON SYSTEM (eV)
  ---------------------------------------------------
  free  energy   TOTEN  =      -468.40211568 eV
  energy  without entropy=     -468.40211568  energy(sigma->0) =     -468.40211568
  in kB      -3.07399    -2.59605    -2.45774    -0.03181     0.05869     0.15412
  external pressure =       -2.71 kB  Pullay stress =        0.00 kB
 VOLUME and BASIS-vectors are now :
 -----------------------------------------------------------------------------
  energy-cutoff  :      600.00
  volume of cell :      615.89
      direct lattice vectors                 reciprocal lattice vectors
     8.396753865 -0.000938771  0.023693908     0.119179617 -0.052285402 -0.032539724
     3.684743161  8.387729262  0.018146624     0.000060640  0.119231412 -0.016765923
     2.929387881  1.229423723  8.753682543    -0.000322713 -0.000105647  0.114360469
  length of vectors
     8.396787347  9.161422577  9.312344179     0.134150579  0.120404441  0.114360973

VASP's OUTCAR for polymorph S7, relaxed in r2SCAN+D3(BJ)
  FREE ENERGIE OF THE ION-ELECTRON SYSTEM (eV)
  ---------------------------------------------------
  free  energy   TOTEN  =      -482.43454069 eV
  energy  without entropy=     -482.43454069  energy(sigma->0) =     -482.43454069
 Edisp (eV)   -2.02433
  in kB      -2.83677    -2.31514    -2.39098     0.00111     0.02753    -0.01071
  external pressure =       -2.51 kB  Pullay stress =        0.00 kB
 VOLUME and BASIS-vectors are now :
 -----------------------------------------------------------------------------
  energy-cutoff  :      600.00
  volume of cell :      578.13
      direct lattice vectors                 reciprocal lattice vectors
     8.438007832 -0.010940630 -0.005429145     0.118474802 -0.005674602 -0.045423870
     0.408806828  8.535060403  0.000005228     0.000114582  0.117158334 -0.058008882
     3.266982700  3.970232032  8.024979835     0.000080152 -0.000003915  0.124580212
  length of vectors
     8.438016671  8.544845177  9.530803728     0.127011053  0.130733006  0.124580238

VASP's OUTCAR for polymorph S7, relaxed in r2SCAN+D4
  FREE ENERGIE OF THE ION-ELECTRON SYSTEM (eV)
  ---------------------------------------------------
  free  energy   TOTEN  =      -482.42057299 eV
  energy  without entropy=     -482.42057299  energy(sigma->0) =     -482.42057299
  Edisp (eV):   -2.00459
  in kB      -2.50263    -2.59096    -2.58317    -0.03110     0.07840    -0.08987
  external pressure =       -2.56 kB  Pullay stress =        0.00 kB
 VOLUME and BASIS-vectors are now :
 -----------------------------------------------------------------------------
  energy-cutoff  :      600.00
  volume of cell :      579.83
      direct lattice vectors                 reciprocal lattice vectors
     8.444353265  0.000835190  0.003738949     0.118442954 -0.005548899 -0.045335982
     0.399575706  8.543888306 -0.001814184     0.000014069  0.117029773 -0.057917079
     3.262714887  3.977177315  8.037250334    -0.000055097  0.000028998  0.124428678
  length of vectors
     8.444354134  8.553226959  9.542569924     0.126944377  0.130577011  0.124428694

VASP's OUTCAR for polymorph S7, relaxed in r2SCAN+rVV10
  FREE ENERGIE OF THE ION-ELECTRON SYSTEM (eV)
  ---------------------------------------------------
  free  energy   TOTEN  =      -468.49835010 eV
  energy  without entropy=     -468.49835010  energy(sigma->0) =     -468.49835010
  in kB      -5.01521    -4.73735    -5.13015    -0.04764     0.04639     0.15352
  external pressure =       -4.96 kB  Pullay stress =        0.00 kB
 VOLUME and BASIS-vectors are now :
 -----------------------------------------------------------------------------
  energy-cutoff  :      600.00
  volume of cell :      572.33
      direct lattice vectors                 reciprocal lattice vectors
     8.404010846  0.009552772  0.002427435     0.119010467 -0.005734986 -0.045508788
     0.408517915  8.492780522 -0.001935141    -0.000117055  0.117739462 -0.058089838
     3.257293737  3.959710259  8.019180039    -0.000036053  0.000030148  0.124700786
  length of vectors
     8.404016625  8.502600286  9.518220228     0.127543840  0.131289847  0.124700795

VASP's OUTCAR for polymorph S344, relaxed in r2SCAN+D3(BJ)
  FREE ENERGIE OF THE ION-ELECTRON SYSTEM (eV)
  ---------------------------------------------------
  free  energy   TOTEN  =      -481.58764838 eV
  energy  without entropy=     -481.58764838  energy(sigma->0) =     -481.58764838
 Edisp (eV)   -1.89055
  in kB      -3.37285    -3.31651    -3.14238    -0.09207    -0.07108    -0.08585
  external pressure =       -3.28 kB  Pullay stress =        0.00 kB
 VOLUME and BASIS-vectors are now :
 -----------------------------------------------------------------------------
  energy-cutoff  :      600.00
  volume of cell :      619.95
      direct lattice vectors                 reciprocal lattice vectors
     5.856416647 -0.009609147 -0.001525840     0.170665667 -0.049356332 -0.023906270
     2.672555232  9.246194228 -0.010240445     0.000167320  0.108061790 -0.038331429
     2.774430951  4.053142437 11.438499912     0.000022916  0.000090160  0.087386545
  length of vectors
     5.856424730  9.624695529 12.448482275     0.179260500  0.114658959  0.087386595

VASP's OUTCAR for polymorph S344, relaxed in r2SCAN+D4
  FREE ENERGIE OF THE ION-ELECTRON SYSTEM (eV)
  ---------------------------------------------------
  free  energy   TOTEN  =      -481.59464209 eV
  energy  without entropy=     -481.59464209  energy(sigma->0) =     -481.59464209
  Edisp (eV):   -1.87410
  in kB      -6.21853    -6.29609    -5.93120     0.02624     0.02546     0.04357
  external pressure =       -6.15 kB  Pullay stress =        0.00 kB
 VOLUME and BASIS-vectors are now :
 -----------------------------------------------------------------------------
  energy-cutoff  :      600.00
  volume of cell :      630.43
      direct lattice vectors                 reciprocal lattice vectors
     5.875124795 -0.021594939 -0.000077452     0.170030036 -0.048644603 -0.023814729
     2.662279302  9.311226670 -0.011483837     0.000393667  0.107237710 -0.038081557
     2.777850139  4.076110026 11.507046701     0.000001537  0.000106694  0.086865106
  length of vectors
     5.875164483  9.684358784 12.519714379     0.178447897  0.113799325  0.086865172

VASP's OUTCAR for polymorph S344, relaxed in r2SCAN+rVV10
  FREE ENERGIE OF THE ION-ELECTRON SYSTEM (eV)
  ---------------------------------------------------
  free  energy   TOTEN  =      -467.51866018 eV
  energy  without entropy=     -467.51866018  energy(sigma->0) =     -467.51866018
  in kB      -3.22869    -3.36820    -3.08078    -0.00532     0.06981    -0.13703
  external pressure =       -3.23 kB  Pullay stress =        0.00 kB
 VOLUME and BASIS-vectors are now :
 -----------------------------------------------------------------------------
  energy-cutoff  :      600.00
  volume of cell :      608.44
      direct lattice vectors                 reciprocal lattice vectors
     5.831928168  0.020030114 -0.003061050     0.171626739 -0.049375266 -0.024233958
     2.644926028  9.186686754  0.014233191    -0.000394673  0.109026472 -0.038513317
     2.764585774  4.027538087 11.373135156     0.000046687 -0.000149733  0.087968179
  length of vectors
     5.831963368  9.559866621 12.377891615     0.180224690  0.115629594  0.087968319

VASP's OUTCAR for SbF5, relaxed in r2SCAN+D3(BJ)
  FREE ENERGIE OF THE ION-ELECTRON SYSTEM (eV)
  ---------------------------------------------------
  free  energy   TOTEN  =       -55.8522833342 eV
  energy  without entropy=      -55.8522833342  energy(sigma->0) =      -55.85228333
 Edisp (eV)   -0.29152
  in kB      -4.61603    -4.61603    -5.30192    -0.00180    -0.00000     0.00000
  external pressure =       -4.84 kB  Pullay stress =        0.00 kB
 VOLUME and BASIS-vectors are now :
 -----------------------------------------------------------------------------
  energy-cutoff  :      600.00
  volume of cell :       82.07
      direct lattice vectors                 reciprocal lattice vectors
     0.000000000 -0.000000000 -4.060940228    -0.157291156  0.000000000 -0.246248392
     3.178818267 -3.178818267 -2.030470114     0.157291156 -0.157291156  0.000000000
    -3.178818267 -3.178818267  2.030470114    -0.157291156 -0.157291156  0.000000000
  length of vectors
     4.060940228  4.932806507  4.932806507     0.292196472  0.222443286  0.222443286

VASP's OUTCAR for SbF5, relaxed in r2SCAN+D4
  FREE ENERGIE OF THE ION-ELECTRON SYSTEM (eV)
  ---------------------------------------------------
  free  energy   TOTEN  =       -55.8493536035 eV
  energy  without entropy=      -55.8493536035  energy(sigma->0) =      -55.84935360
  Edisp (eV):   -0.28781
  in kB      -4.73954    -4.73954    -5.58375    -0.00180    -0.00000    -0.00000
  external pressure =       -5.02 kB  Pullay stress =        0.00 kB
 VOLUME and BASIS-vectors are now :
 -----------------------------------------------------------------------------
  energy-cutoff  :      600.00
  volume of cell :       82.33
      direct lattice vectors                 reciprocal lattice vectors
     0.000000000 -0.000000000 -4.061495645    -0.157058455  0.000000000 -0.246214717
     3.183528066 -3.183528066 -2.030747823     0.157058455 -0.157058455  0.000000000
    -3.183528066 -3.183528066  2.030747823    -0.157058455 -0.157058455  0.000000000
  length of vectors
     4.061495645  4.938991660  4.938991660     0.292042882  0.222114197  0.222114197

VASP's OUTCAR for GeBiF7, relaxed in r2SCAN+D3(BJ)
  FREE ENERGIE OF THE ION-ELECTRON SYSTEM (eV)
  ---------------------------------------------------
  free  energy   TOTEN  =      -236.3745530885 eV
  energy  without entropy=     -236.3745530885  energy(sigma->0) =     -236.37455309
 Edisp (eV)   -0.96041
  in kB      -4.27242    -4.24405    -4.51723     0.00000     0.00000    -0.01179
  external pressure =       -4.34 kB  Pullay stress =        0.00 kB
 VOLUME and BASIS-vectors are now :
 -----------------------------------------------------------------------------
  energy-cutoff  :      600.00
  volume of cell :      249.64
      direct lattice vectors                 reciprocal lattice vectors
     0.000000000 -5.323976094  0.000000000     0.000000000 -0.187829544  0.000000000
    -5.929886335  0.000000000  0.006006471    -0.168667685  0.000000000 -0.030000822
     1.406724431  0.000000000 -7.908748300    -0.000128098  0.000000000 -0.126465044
  length of vectors
     5.323976094  5.929889377  8.032880760     0.187829544  0.171315023  0.126465109

VASP's OUTCAR for GeBiF7, relaxed in r2SCAN+D4
  FREE ENERGIE OF THE ION-ELECTRON SYSTEM (eV)
  ---------------------------------------------------
  free  energy   TOTEN  =      -236.3717542165 eV
  energy  without entropy=     -236.3717542165  energy(sigma->0) =     -236.37175422
  Edisp (eV):   -0.95649
  in kB      -4.76139    -4.70488    -4.96171     0.00000     0.00000     0.01291
  external pressure =       -4.81 kB  Pullay stress =        0.00 kB
 VOLUME and BASIS-vectors are now :
 -----------------------------------------------------------------------------
  energy-cutoff  :      600.00
  volume of cell :      249.95
      direct lattice vectors                 reciprocal lattice vectors
     0.000000000 -5.326693361  0.000000000     0.000000000 -0.187733728  0.000000000
    -5.933122277  0.000000000  0.006507685    -0.168578237  0.000000000 -0.030009626
     1.408158152  0.000000000 -7.910289019    -0.000138687  0.000000000 -0.126442320
  length of vectors
     5.326693361  5.933125846  8.034648825     0.187733728  0.171228501  0.126442396

VASP's OUTCAR for GeBiF7, relaxed in r2SCAN+rVV10
  FREE ENERGIE OF THE ION-ELECTRON SYSTEM (eV)
  ---------------------------------------------------
  free  energy   TOTEN  =      -229.97047464 eV
  energy  without entropy=     -229.97047464  energy(sigma->0) =     -229.97047464
  in kB      -6.37043    -6.42636    -6.31956     0.00000     0.00000     0.00108
  external pressure =       -6.37 kB  Pullay stress =        0.00 kB
 VOLUME and BASIS-vectors are now :
 -----------------------------------------------------------------------------
  energy-cutoff  :      600.00
  volume of cell :      246.47
      direct lattice vectors                 reciprocal lattice vectors
     0.000000000 -5.290885809  0.000000000     0.000000000 -0.189004268  0.000000000
    -5.900215132 -0.000000000 -0.000433481    -0.169483152 -0.000000000 -0.029861917
     1.391111359  0.000000000 -7.895338281     0.000009305  0.000000000 -0.126655378
  length of vectors
     5.290885809  5.900215148  8.016954371     0.189004268  0.172093791  0.126655378

VASP's OUTCAR for BiSbF8, relaxed in r2SCAN+D3(BJ)
  FREE ENERGIE OF THE ION-ELECTRON SYSTEM (eV)
  ---------------------------------------------------
  free  energy   TOTEN  =      -269.2449712117 eV
  energy  without entropy=     -269.2449712117  energy(sigma->0) =     -269.24497121
 Edisp (eV)   -1.12053
  in kB      -4.25000    -4.22111    -4.23356     0.00000     0.00000     0.04375
  external pressure =       -4.23 kB  Pullay stress =        0.00 kB
 VOLUME and BASIS-vectors are now :
 -----------------------------------------------------------------------------
  energy-cutoff  :      600.00
  volume of cell :      289.07
      direct lattice vectors                 reciprocal lattice vectors
     6.302011546  0.000000000  0.002595564     0.158661809  0.000000000  0.042938556
     0.000000000  6.649544485  0.000000000     0.000000000  0.150386241  0.000000000
    -1.866630501  0.000000000  6.897366769    -0.000059706  0.000000000  0.144966707
  length of vectors
     6.302012080  6.649544485  7.145486532     0.164369368  0.150386241  0.144966720

VASP's OUTCAR for BiSbF8, relaxed in r2SCAN+D4
  FREE ENERGIE OF THE ION-ELECTRON SYSTEM (eV)
  ---------------------------------------------------
  free  energy   TOTEN  =      -269.2160786754 eV
  energy  without entropy=     -269.2160786754  energy(sigma->0) =     -269.21607868
  Edisp (eV):   -1.08883
  in kB      -4.01685    -3.99323    -3.98595     0.00000     0.00000     0.03658
  external pressure =       -4.00 kB  Pullay stress =        0.00 kB
 VOLUME and BASIS-vectors are now :
 -----------------------------------------------------------------------------
  energy-cutoff  :      600.00
  volume of cell :      289.69
      direct lattice vectors                 reciprocal lattice vectors
     6.309487553  0.000000000  0.002624331     0.158473621  0.000000000  0.042928873
     0.000000000  6.654498996  0.000000000     0.000000000  0.150274273  0.000000000
    -1.868816583  0.000000000  6.898809842    -0.000060284  0.000000000  0.144936208
  length of vectors
     6.309488098  6.654498996  7.147450781     0.164185190  0.150274273  0.144936221

VASP's OUTCAR for GeF4 gas, relaxed in r2SCAN+D3(BJ)
  FREE ENERGIE OF THE ION-ELECTRON SYSTEM (eV)
  ---------------------------------------------------
  free  energy   TOTEN  =       -38.51884802 eV
  energy  without entropy=      -38.51884802  energy(sigma->0) =      -38.51884802
 Edisp (eV)   -0.01618
  in kB      -0.05608    -0.02418    -0.08327    -0.00345     0.00299    -0.00440
  external pressure =       -0.05 kB  Pullay stress =        0.00 kB
 VOLUME and BASIS-vectors are now :
 -----------------------------------------------------------------------------
  energy-cutoff  :      600.00
  volume of cell :     2654.91
      direct lattice vectors                 reciprocal lattice vectors
    13.476560000  0.000000000  0.000000000     0.074202912 -0.000000000 -0.000000000
     0.000000000 13.906060000  0.000000000     0.000000000  0.071911095 -0.000000000
     0.000000000  0.000000000 14.166630000     0.000000000  0.000000000  0.070588418
  length of vectors
    13.476560000 13.906060000 14.166630000     0.074202912  0.071911095  0.070588418

VASP's OUTCAR for GeF4 gas, relaxed in r2SCAN+D4
  FREE ENERGIE OF THE ION-ELECTRON SYSTEM (eV)
  ---------------------------------------------------
  free  energy   TOTEN  =       -38.52237068 eV
  energy  without entropy=      -38.52237068  energy(sigma->0) =      -38.52237068
  Edisp (eV):   -0.01971
  in kB      -0.05633    -0.02465    -0.08363    -0.00342     0.00299    -0.00435
  external pressure =       -0.05 kB  Pullay stress =        0.00 kB
 VOLUME and BASIS-vectors are now :
 -----------------------------------------------------------------------------
  energy-cutoff  :      600.00
  volume of cell :     2654.91
      direct lattice vectors                 reciprocal lattice vectors
    13.476560000  0.000000000  0.000000000     0.074202912 -0.000000000 -0.000000000
     0.000000000 13.906060000  0.000000000     0.000000000  0.071911095 -0.000000000
     0.000000000  0.000000000 14.166630000     0.000000000  0.000000000  0.070588418
  length of vectors
    13.476560000 13.906060000 14.166630000     0.074202912  0.071911095  0.070588418

VASP's OUTCAR for GeF4 gas, relaxed in r2SCAN+rVV10
  FREE ENERGIE OF THE ION-ELECTRON SYSTEM (eV)
  ---------------------------------------------------
  free  energy   TOTEN  =       -36.7428742973 eV
  energy  without entropy=      -36.7428742973  energy(sigma->0) =      -36.74287430
  in kB       -0.0693258     -0.0381869     -0.0937048     -0.0033999      0.0007220      0.0008051
  external PRESSURE =      -0.0670725 kB  Pullay stress =       0.0000000 kB
 VOLUME and BASIS-vectors are now :
 -----------------------------------------------------------------------------
  energy-cutoff  :      600.00
  volume of cell :     2654.91
      direct lattice vectors                 reciprocal lattice vectors
    13.476560000  0.000000000  0.000000000     0.074202912 -0.000000000 -0.000000000
     0.000000000 13.906060000  0.000000000     0.000000000  0.071911095 -0.000000000
     0.000000000  0.000000000 14.166630000     0.000000000  0.000000000  0.070588418
  length of vectors
    13.476560000 13.906060000 14.166630000     0.074202912  0.071911095  0.070588418

VASP's OUTCAR for BiF3, relaxed in r2SCAN+D3(BJ)
  FREE ENERGIE OF THE ION-ELECTRON SYSTEM (eV)
  ---------------------------------------------------
  free  energy   TOTEN  =      -313.89236179 eV
  energy  without entropy=     -313.89236179  energy(sigma->0) =     -313.89236179
 Edisp (eV)   -1.27991
  in kB      -3.75206    -3.66428    -3.65734     0.00000     0.00000     0.00000
  external pressure =       -3.69 kB  Pullay stress =        0.00 kB
 VOLUME and BASIS-vectors are now :
 -----------------------------------------------------------------------------
  energy-cutoff  :      600.00
  volume of cell :      212.66
      direct lattice vectors                 reciprocal lattice vectors
     0.000000000  0.000000000  4.371488656     0.000000000  0.000000000  0.228755026
     6.793822527  0.000000000  0.000000000     0.147192541  0.000000000  0.000000000
     0.000000000  7.160380271  0.000000000     0.000000000  0.139657387  0.000000000
  length of vectors
     4.371488656  6.793822527  7.160380271     0.228755026  0.147192541  0.139657387

VASP's OUTCAR for BiF3, relaxed in r2SCAN+D4
  FREE ENERGIE OF THE ION-ELECTRON SYSTEM (eV)
  ---------------------------------------------------
  free  energy   TOTEN  =      -313.79466365 eV
  energy  without entropy=     -313.79466365  energy(sigma->0) =     -313.79466365
  Edisp (eV):   -1.18032
  in kB      -3.71877    -3.62205    -3.64407     0.00000     0.00000     0.00000
  external pressure =       -3.66 kB  Pullay stress =        0.00 kB
 VOLUME and BASIS-vectors are now :
 -----------------------------------------------------------------------------
  energy-cutoff  :      600.00
  volume of cell :      212.98
      direct lattice vectors                 reciprocal lattice vectors
     0.000000000  0.000000000  4.372902078     0.000000000  0.000000000  0.228681087
     6.798934114  0.000000000  0.000000000     0.147081878  0.000000000  0.000000000
     0.000000000  7.163703035  0.000000000     0.000000000  0.139592609  0.000000000
  length of vectors
     4.372902078  6.798934114  7.163703035     0.228681087  0.147081878  0.139592609

VASP's OUTCAR for BiF3, relaxed in r2SCAN+rVV10
  FREE ENERGIE OF THE ION-ELECTRON SYSTEM (eV)
  ---------------------------------------------------
  free  energy   TOTEN  =      -307.8120706417 eV
  energy  without entropy=     -307.8120706417  energy(sigma->0) =     -307.81207064
  in kB       -5.6322414     -5.5499833     -4.9989164      0.0000000      0.0000000      0.0000000
  external PRESSURE =      -5.3937137 kB  Pullay stress =       0.0000000 kB
 VOLUME and BASIS-vectors are now :
 -----------------------------------------------------------------------------
  energy-cutoff  :      600.00
  volume of cell :      212.09
      direct lattice vectors                 reciprocal lattice vectors
     0.000000000  0.000000000  4.365770607     0.000000000  0.000000000  0.229054637
     6.790743286  0.000000000  0.000000000     0.147259285  0.000000000  0.000000000
     0.000000000  7.153887269  0.000000000     0.000000000  0.139784143  0.000000000
  length of vectors
     4.365770607  6.790743286  7.153887269     0.229054637  0.147259285  0.139784143

VASP's OUTCAR for SbF5 gas, relaxed in r2SCAN+D3(BJ)
  FREE ENERGIE OF THE ION-ELECTRON SYSTEM (eV)
  ---------------------------------------------------
  free  energy   TOTEN  =       -54.79799659 eV
  energy  without entropy=      -54.79799659  energy(sigma->0) =      -54.79799659
 Edisp (eV)   -0.02750
  in kB      -0.07479    -0.04628    -0.09598    -0.00286    -0.00930     0.00378
  external pressure =       -0.07 kB  Pullay stress =        0.00 kB
 VOLUME and BASIS-vectors are now :
 -----------------------------------------------------------------------------
  energy-cutoff  :      600.00
  volume of cell :     2659.59
      direct lattice vectors                 reciprocal lattice vectors
    13.516770000 -0.000000000 -0.000000000     0.073982172 -0.000000000 -0.000000000
     0.000000000 13.894720000  0.000000000     0.000000000  0.071969784 -0.000000000
     0.000000000  0.000000000 14.160960000     0.000000000 -0.000000000  0.070616681
  length of vectors
    13.516770000 13.894720000 14.160960000     0.073982172  0.071969784  0.070616681

VASP's OUTCAR for SbF5 gas, relaxed in r2SCAN+D4
  FREE ENERGIE OF THE ION-ELECTRON SYSTEM (eV)
  ---------------------------------------------------
  free  energy   TOTEN  =       -54.80119551 eV
  energy  without entropy=      -54.80119551  energy(sigma->0) =      -54.80119551
  Edisp (eV):   -0.03067
  in kB      -0.07901    -0.05051    -0.10016    -0.00298    -0.00927     0.00385
  external pressure =       -0.08 kB  Pullay stress =        0.00 kB
 VOLUME and BASIS-vectors are now :
 -----------------------------------------------------------------------------
  energy-cutoff  :      600.00
  volume of cell :     2659.59
      direct lattice vectors                 reciprocal lattice vectors
    13.516770000 -0.000000000 -0.000000000     0.073982172 -0.000000000 -0.000000000
     0.000000000 13.894720000  0.000000000     0.000000000  0.071969784 -0.000000000
     0.000000000  0.000000000 14.160960000     0.000000000 -0.000000000  0.070616681
  length of vectors
    13.516770000 13.894720000 14.160960000     0.073982172  0.071969784  0.070616681

VASP's OUTCAR for SbF5 gas, relaxed in r2SCAN+rVV10
  FREE ENERGIE OF THE ION-ELECTRON SYSTEM (eV)
  ---------------------------------------------------
  free  energy   TOTEN  =       -52.7099521655 eV
  energy  without entropy=      -52.7099521655  energy(sigma->0) =      -52.70995217
  in kB       -0.0822219     -0.0555833     -0.1010502     -0.0061678     -0.0109288      0.0059758
  external PRESSURE =      -0.0796185 kB  Pullay stress =       0.0000000 kB
 VOLUME and BASIS-vectors are now :
 -----------------------------------------------------------------------------
  energy-cutoff  :      600.00
  volume of cell :     2659.59
      direct lattice vectors                 reciprocal lattice vectors
    13.516770000  0.000000000  0.000000000     0.073982172 -0.000000000 -0.000000000
     0.000000000 13.894720000  0.000000000     0.000000000  0.071969784 -0.000000000
     0.000000000  0.000000000 14.160960000     0.000000000 -0.000000000  0.070616681
  length of vectors
    13.516770000 13.894720000 14.160960000     0.073982172  0.071969784  0.070616681
